# Local structure and the atoms' vibrations: Mg5Sn4O2F14, polymorph S58

The nominal charges in Mg5Sn4O2F14 are Mg +2, Sn +2, O -2 and F -1.

Local structure and the atoms' vibrations of polymorph S58: near contacts, from the learned potential's harmonic phonons
Polymorph S58's values are those of ordering S58 (P1, 25 atoms) alone. It stands for 100% of the weight at 300 K, which is its own and that of any other orderings that weren't calculated and are assigned to it. It is periodic, so disorder among the sites isn't included.
| Pair | Contacts in the primitive cell | Mean length (Å) | Static variance (Å²) | Thermal σ² at 20 K (Å²) | At 300 K | Range of lengths (Å) | Range of σ² at 300 K |
| --- | --- | --- | --- | --- | --- | --- | --- |
| Mg–O | 2 | 2.072 | 0.0000 | 0.0044 | 0.0067 | 2.068 to 2.075 | 0.0065 to 0.0069 |
| Sn–O | 6 | 2.175 | 0.0012 | 0.0032 | 0.0055 | 2.144 to 2.243 | 0.0047 to 0.0075 |
| Mg–F | 27 | 1.983 | 0.0040 | 0.0040 | 0.0062 | 1.873 to 2.101 | 0.0037 to 0.0112 |
| Sn–F | 7 | 2.141 | 0.0043 | 0.0030 | 0.0052 | 2.072 to 2.236 | 0.0036 to 0.0078 |

The atoms' vibrations in S58, where β is the reduced partition function ratio for a nominal isotope one unit heavier than the element's mean mass
| Element | Kinetic energy at 300 K (meV) | Mean force constant (N/m) | 1000 ln β per mass unit at 300 K | At 600 K |
| --- | --- | --- | --- | --- |
| O | 51.59 | 176 | 29.16 | 7.73 |
| F | 45.78 | 112 | 13.54 | 3.55 |
| Mg | 48.58 | 203 | 14.99 | 3.95 |
| Sn | 40.57 | 175 | 0.58 | 0.15 |

Limits and warnings
The motion is harmonic, so the peaks are symmetric. These values have no error bar of their own.
With the force constants interpolated between the supercell's own wave vectors, S58 has imaginary modes down to 0.41i THz, which are left out of any sum that meets them. At q = (−1/21, −1/21, −1/7) in the conventional cell's reciprocal axes, interpolation gives 0.41i THz, and a supercell that holds that wave vector gives 0.36 THz. So that mode is an artefact of the interpolation. False softness tends to overstate the atoms' thermal motion, and makes other values that hang on the lowest modes less sure.
For Mg in S58 40% of the rms force isn't harmonic at 600 K, so that element's motion is rough from there.
No separate long-range electric term is added to the phonons, so the splitting of longitudinal from transverse optical modes is missing at Γ and rough near it.

Wall time and hardware
The phonons, the pair distributions and the neutron spectra together, in the learned potential, for S58 (25 atoms in the cell): 43 s on one H100 and 20 CPU cores, both shared with up to five other calculations.
